# A shear to the peak of the stress for F1-1: K2TlAgHg2Sb6O18

Its self-consistent runs, the preliminary ones and those for corrections included. Energies and band edges depend on the program, functional, cutoff and k-points. A gap that is reported also takes in k-points off these meshes
| Program | Functional | Cutoff (eV) | Cell | Å³/atom | k-points | Energy (eV) | Band edges on its mesh (eV) | Pressure (GPa) | Largest force (eV/Å) |
| --- | --- | --- | --- | --- | --- | --- | --- | --- | --- |
| Our DFT code | r2scan+rvv10 | 500 | K4Tl2Ag2Hg4Sb12O36 | 14.049 | 7 | −197997.71066 | 9.0199 10.7506 | 0.000 | 0.0044 |
| Our DFT code | r2scan+rvv10 | 500 | K4Tl2Ag2Hg4Sb12O36 | 14.049 | 26 | −197997.71024 | 9.0798 10.7506 | 0.001 | 0.0045 |
| Our DFT code | r2scan+rvv10 | 500 | K4Tl2Ag2Hg4Sb12O36 | 14.049 | 19 | −197997.67704 | 9.0802 10.7513 | −0.011 | 0.0020 |
| Our DFT code | r2scan+rvv10 | 500 | K4Tl2Ag2Hg4Sb12O36 | 14.189 | 19 | −197997.62074 | 8.9013 10.4956 | −1.314 | 0.0022 |
| Our DFT code | r2scan+rvv10 | 500 | K4Tl2Ag2Hg4Sb12O36 | 14.189 | 19 | −197997.61840 | 8.8966 10.4951 | −1.275 | 0.0017 |
| Our DFT code | r2scan+rvv10 | 500 | K4Tl2Ag2Hg4Sb12O36 | 14.189 | 19 | −197997.61419 | 8.9014 10.4944 | −1.351 | 0.0012 |
| Our DFT code | r2scan+rvv10 | 500 | K4Tl2Ag2Hg4Sb12O36 | 14.049 | 19 | −197997.65491 | 9.0844 10.7478 | −0.006 | 0.0013 |
| Our DFT code | r2scan+rvv10 | 500 | K4Tl2Ag2Hg4Sb12O36 | 14.049 | 19 | −197997.66017 | 9.0760 10.7509 | −0.003 | 0.0017 |
| Our DFT code | r2scan+rvv10 | 500 | K4Tl2Ag2Hg4Sb12O36 | 14.047 | 19 | −197997.67707 | 9.0822 10.7539 | 0.001 | 0.0011 |
| Our DFT code | r2scan+rvv10 | 500 | K4Tl2Ag2Hg4Sb12O36 | 14.044 | 19 | −197997.17917 | 9.1112 10.7580 | 0.088 | 0.0022 |
| Our DFT code | r2scan+rvv10 | 500 | K4Tl2Ag2Hg4Sb12O36 | 14.053 | 19 | −197997.17944 | 9.0986 10.7403 | −0.002 | 0.0016 |
| Our DFT code | r2scan+rvv10 | 500 | K4Tl2Ag2Hg4Sb12O36 | 14.061 | 19 | −197995.59809 | 9.1590 10.7099 | 0.192 | 0.0044 |
| Our DFT code | r2scan+rvv10 | 500 | K4Tl2Ag2Hg4Sb12O36 | 14.082 | 19 | −197995.59882 | 9.1332 10.6728 | 0.004 | 0.0032 |
| Our DFT code | r2scan+rvv10 | 500 | K4Tl2Ag2Hg4Sb12O36 | 14.110 | 19 | −197993.00579 | 9.1940 10.5922 | 0.209 | 0.0089 |
| Our DFT code | r2scan+rvv10 | 500 | K4Tl2Ag2Hg4Sb12O36 | 14.132 | 19 | −197993.00206 | 9.1660 10.5517 | 0.006 | 0.0054 |
| Our DFT code | r2scan+rvv10 | 500 | K4Tl2Ag2Hg4Sb12O36 | 14.183 | 19 | −197989.47980 | 9.2249 10.4144 | 0.174 | 0.0055 |
| Our DFT code | r2scan+rvv10 | 500 | K4Tl2Ag2Hg4Sb12O36 | 14.203 | 19 | −197989.46130 | 9.1992 10.3789 | 0.008 | 0.0057 |
| Our DFT code | r2scan+rvv10 | 500 | K4Tl2Ag2Hg4Sb12O36 | 14.274 | 19 | −197989.88419 | 9.2225 10.1514 | −0.214 | 0.0089 |
| Our DFT code | r2scan+rvv10 | 500 | K4Tl2Ag2Hg4Sb12O36 | 14.274 | 23 | −197989.88420 | 9.2094 10.1514 | −0.214 | 0.0088 |
| Our DFT code | r2scan+rvv10 | 500 | K4Tl2Ag2Hg4Sb12O36 | 14.263 | 23 | −197990.46539 | 9.0016 10.2568 | −0.232 | 0.0100 |
| Our DFT code | r2scan+rvv10 | 500 | K4Tl2Ag2Hg4Sb12O36 | 14.238 | 19 | −197990.48676 | 8.9894 10.3002 | −0.148 | 0.0099 |
| Our DFT code | r2scan+rvv10 | 500 | K4Tl2Ag2Hg4Sb12O36 | 14.229 | 19 | −197990.51760 | 9.0020 10.3117 | −0.067 | 0.0037 |
| Our DFT code | r2scan+rvv10 | 500 | K4Tl2Ag2Hg4Sb12O36 | 14.219 | 19 | −197990.52851 | 9.0106 10.3224 | −0.012 | 0.0091 |
| Our DFT code | r2scan+rvv10 | 500 | K4Tl2Ag2Hg4Sb12O36 | 14.216 | 19 | −197990.52722 | 9.0142 10.3264 | 0.002 | 0.0036 |
| Our DFT code | r2scan+rvv10 | 500 | K4Tl2Ag2Hg4Sb12O36 | 14.168 | 19 | −197991.33977 | 9.1799 10.4673 | −0.022 | 0.0054 |
| Our DFT code | r2scan+rvv10 | 500 | K4Tl2Ag2Hg4Sb12O36 | 14.238 | 19 | −197989.82218 | 9.1816 10.1947 | 1.431 | 0.0056 |
| Our DFT code | r2scan+rvv10 | 500 | K4Tl2Ag2Hg4Sb12O36 | 14.389 | 19 | −197990.32188 | 8.8295 10.1007 | 1.472 | 0.0041 |
| Our DFT code | r2scan+rvv10 | 500 | K4Tl2Ag2Hg4Sb12O36 | 14.703 | 19 | −197990.89134 | 8.3130 9.6945 | 0.616 | 0.0092 |
| Our DFT code | r2scan+rvv10 | 500 | K4Tl2Ag2Hg4Sb12O36 | 14.878 | 19 | −197991.03755 | 8.1707 9.5377 | 0.131 | 0.0102 |
| Our DFT code | r2scan+rvv10 | 500 | K4Tl2Ag2Hg4Sb12O36 | 14.923 | 19 | −197991.09953 | 8.1454 9.4765 | −0.062 | 0.0060 |
| Our DFT code | r2scan+rvv10 | 500 | K4Tl2Ag2Hg4Sb12O36 | 14.933 | 19 | −197991.11497 | 8.1347 9.4679 | 0.016 | 0.0105 |
| Our DFT code | r2scan+rvv10 | 500 | K4Tl2Ag2Hg4Sb12O36 | 14.945 | 19 | −197991.11959 | 8.1173 9.4572 | 0.134 | 0.0014 |
| Our DFT code | r2scan+rvv10 | 500 | K4Tl2Ag2Hg4Sb12O36 | 14.985 | 19 | −197991.12347 | 8.0715 9.4111 | 0.151 | 0.0061 |
| Our DFT code | r2scan+rvv10 | 500 | K4Tl2Ag2Hg4Sb12O36 | 15.018 | 19 | −197991.12535 | 8.0371 9.3704 | 0.078 | 0.0058 |
| Our DFT code | r2scan+rvv10 | 500 | K4Tl2Ag2Hg4Sb12O36 | 15.031 | 19 | −197991.12638 | 8.0227 9.3525 | 0.008 | 0.0101 |
| Our DFT code | r2scan+rvv10 | 500 | K4Tl2Ag2Hg4Sb12O36 | 15.030 | 19 | −197991.12671 | 8.0250 9.3539 | 0.007 | 0.0052 |
| Our DFT code | r2scan+rvv10 | 500 | K4Tl2Ag2Hg4Sb12O36 | 15.032 | 19 | −197991.12663 | 8.0225 9.3507 | −0.015 | 0.0086 |
| Our DFT code | r2scan+rvv10 | 500 | K4Tl2Ag2Hg4Sb12O36 | 15.030 | 19 | −197991.12666 | 8.0247 9.3534 | 0.004 | 0.0063 |
| Our DFT code | r2scan+rvv10 | 500 | K4Tl2Ag2Hg4Sb12O36 | 14.185 | 19 | −197990.42598 | 9.1897 10.4239 | −0.015 | 0.0035 |
| Our DFT code | r2scan+rvv10 | 500 | K4Tl2Ag2Hg4Sb12O36 | 14.221 | 19 | −197991.52868 | 9.3113 10.4517 | 1.343 | 0.0046 |
| Our DFT code | r2scan+rvv10 | 500 | K4Tl2Ag2Hg4Sb12O36 | 14.380 | 19 | −197992.03716 | 9.0061 10.1942 | 0.613 | 0.0046 |
| Our DFT code | r2scan+rvv10 | 500 | K4Tl2Ag2Hg4Sb12O36 | 14.510 | 19 | −197993.41603 | 8.4443 10.0874 | 0.241 | 0.0051 |
| Our DFT code | r2scan+rvv10 | 500 | K4Tl2Ag2Hg4Sb12O36 | 14.650 | 19 | −197993.40134 | 8.1311 9.9829 | −0.250 | 0.0109 |
| Our DFT code | r2scan+rvv10 | 500 | K4Tl2Ag2Hg4Sb12O36 | 14.596 | 19 | −197993.52697 | 8.2566 10.0139 | −0.173 | 0.0058 |
| Our DFT code | r2scan+rvv10 | 500 | K4Tl2Ag2Hg4Sb12O36 | 14.580 | 19 | −197993.53421 | 8.2791 10.0336 | −0.119 | 0.0060 |
| Our DFT code | r2scan+rvv10 | 500 | K4Tl2Ag2Hg4Sb12O36 | 14.561 | 19 | −197993.53617 | 8.2995 10.0635 | −0.036 | 0.0100 |
| Our DFT code | r2scan+rvv10 | 500 | K4Tl2Ag2Hg4Sb12O36 | 14.557 | 19 | −197993.53608 | 8.3031 10.0707 | −0.010 | 0.0022 |
